# A pull to the peak of the stress for S44: KSe5Br3N4O3

Its self-consistent runs, the preliminary ones and those for corrections included. Energies and band edges depend on the cutoff and k-points, and different programs and functionals share no zero. A gap that is reported also takes in k-points off these meshes
| Program | Functional | Cutoff (eV) | Cell | Å³/atom | k-points | Energy (eV) | Band edges on its mesh (eV) | Pressure (GPa) | Largest force (eV/Å) |
| --- | --- | --- | --- | --- | --- | --- | --- | --- | --- |
| Our DFT code | r2scan+rvv10 | 500 | K2N8Se10Br6O6 | 25.489 | 7 | −81084.72332 | 2.3540 3.7709 | 0.000 | 0.0011 |
| Our DFT code | r2scan+rvv10 | 500 | K2N8Se10Br6O6 | 25.489 | 31 | −81084.72351 | 2.3565 3.7662 | 0.000 | 0.0013 |
| Our DFT code | r2scan+rvv10 | 500 | K2N8Se10Br6O6 | 25.600 | 13 | −81084.72189 | 2.3227 3.7377 | −0.012 | 0.0016 |
| Our DFT code | r2scan+rvv10 | 500 | K2N8Se10Br6O6 | 25.857 | 13 | −81084.71843 | 2.2292 3.6628 | −0.101 | 0.0013 |
| Our DFT code | r2scan+rvv10 | 500 | K2N8Se10Br6O6 | 25.857 | 13 | −81084.71855 | 2.2270 3.6581 | −0.088 | 0.0012 |
| Our DFT code | r2scan+rvv10 | 500 | K2N8Se10Br6O6 | 25.599 | 13 | −81084.71997 | 2.3299 3.7537 | −0.023 | 0.0023 |
| Our DFT code | r2scan+rvv10 | 500 | K2N8Se10Br6O6 | 25.599 | 13 | −81084.72108 | 2.3268 3.7353 | −0.008 | 0.0016 |
| Our DFT code | r2scan+rvv10 | 500 | K2N8Se10Br6O6 | 25.599 | 13 | −81084.71960 | 2.3250 3.7370 | −0.014 | 0.0018 |
| Our DFT code | r2scan+rvv10 | 500 | K2N8Se10Br6O6 | 25.628 | 13 | −81084.72206 | 2.3129 3.7271 | −0.020 | 0.0014 |
| Our DFT code | r2scan+rvv10 | 500 | K2N8Se10Br6O6 | 26.030 | 13 | −81084.69966 | 2.1976 3.5978 | −0.062 | 0.0008 |
| Our DFT code | r2scan+rvv10 | 500 | K2N8Se10Br6O6 | 26.085 | 13 | −81084.69998 | 2.1756 3.5831 | −0.079 | 0.0020 |
| Our DFT code | r2scan+rvv10 | 500 | K2N8Se10Br6O6 | 26.665 | 13 | −81084.63289 | 2.0059 3.3985 | −0.105 | 0.0015 |
| Our DFT code | r2scan+rvv10 | 500 | K2N8Se10Br6O6 | 26.805 | 13 | −81084.63393 | 1.9555 3.3541 | −0.134 | 0.0013 |
| Our DFT code | r2scan+rvv10 | 500 | K2N8Se10Br6O6 | 26.819 | 13 | −81084.63393 | 1.9507 3.3500 | −0.137 | 0.0019 |
| Our DFT code | r2scan+rvv10 | 500 | K2N8Se10Br6O6 | 27.531 | 13 | −81084.55507 | 1.7467 3.1437 | −0.095 | 0.0002 |
| Our DFT code | r2scan+rvv10 | 500 | K2N8Se10Br6O6 | 27.693 | 13 | −81084.55680 | 1.6940 3.1034 | −0.126 | 0.0015 |
| Our DFT code | r2scan+rvv10 | 500 | K2N8Se10Br6O6 | 27.726 | 13 | −81084.55748 | 1.6834 3.0985 | −0.136 | 0.0010 |
| Our DFT code | r2scan+rvv10 | 500 | K2N8Se10Br6O6 | 27.691 | 13 | −81084.55778 | 1.6941 3.1097 | −0.134 | 0.0008 |
| Our DFT code | r2scan+rvv10 | 500 | K2N8Se10Br6O6 | 27.652 | 13 | −81084.55788 | 1.7062 3.1209 | −0.130 | 0.0010 |
| Our DFT code | r2scan+rvv10 | 500 | K2N8Se10Br6O6 | 26.455 | 13 | −81084.67127 | 2.0607 3.4644 | −0.117 | 0.0017 |
| Our DFT code | r2scan+rvv10 | 500 | K2N8Se10Br6O6 | 26.436 | 13 | −81084.67131 | 2.0675 3.4701 | −0.113 | 0.0010 |
| Our DFT code | r2scan+rvv10 | 500 | K2N8Se10Br6O6 | 27.238 | 13 | −81084.59414 | 1.8258 3.2343 | −0.120 | 0.0005 |
| Our DFT code | r2scan+rvv10 | 500 | K2N8Se10Br6O6 | 27.216 | 13 | −81084.59443 | 1.8327 3.2427 | −0.120 | 0.0014 |
| Our DFT code | r2scan+rvv10 | 500 | K2N8Se10Br6O6 | 27.030 | 13 | −81084.59387 | 1.8821 3.3093 | −0.115 | 0.0012 |
| Our DFT code | r2scan+rvv10 | 500 | K2N8Se10Br6O6 | 27.181 | 13 | −81084.59518 | 1.8422 3.2533 | −0.124 | 0.0011 |
| Our DFT code | r2scan+rvv10 | 500 | K2N8Se10Br6O6 | 27.155 | 13 | −81084.59562 | 1.8484 3.2612 | −0.125 | 0.0017 |
| Our DFT code | r2scan+rvv10 | 500 | K2N8Se10Br6O6 | 27.132 | 13 | −81084.59581 | 1.8520 3.2677 | −0.127 | 0.0019 |
| Our DFT code | r2scan+rvv10 | 500 | K2N8Se10Br6O6 | 27.144 | 13 | −81084.59594 | 1.8493 3.2628 | −0.128 | 0.0009 |
| Our DFT code | r2scan+rvv10 | 500 | K2N8Se10Br6O6 | 26.629 | 13 | −81084.65352 | 2.0083 3.4093 | −0.128 | 0.0007 |
| Our DFT code | r2scan+rvv10 | 500 | K2N8Se10Br6O6 | 26.987 | 13 | −81084.61208 | 1.9006 3.3061 | −0.117 | 0.0002 |
| Our DFT code | r2scan+rvv10 | 500 | K2N8Se10Br6O6 | 26.935 | 13 | −81084.61319 | 1.9162 3.3236 | −0.115 | 0.0015 |
| Our DFT code | r2scan+rvv10 | 500 | K2N8Se10Br6O6 | 26.775 | 13 | −81084.61145 | 1.9534 3.3843 | −0.108 | 0.0008 |
| Our DFT code | r2scan+rvv10 | 500 | K2N8Se10Br6O6 | 26.912 | 13 | −81084.61445 | 1.9191 3.3310 | −0.119 | 0.0019 |
| Our DFT code | r2scan+rvv10 | 500 | K2N8Se10Br6O6 | 26.910 | 13 | −81084.61468 | 1.9178 3.3310 | −0.121 | 0.0011 |
| Our DFT code | r2scan+rvv10 | 500 | K2N8Se10Br6O6 | 26.917 | 13 | −81084.61480 | 1.9143 3.3274 | −0.124 | 0.0007 |
